# Phonons of Ba in DFT: BaReMo5

Calculated with VASP (r²SCAN+rVV10) and phonopy.

## The displacements

| Run | Atom | Displacement (Å) | Energy above the undisplaced cell (meV) | Restoring force over displacement (eV/Å²) | Electronic steps |
| --- | --- | --- | --- | --- | --- |
| 1 | Ba 1 | −0.0046 −0.0138 0.0138 | 0.26 | 1.450 | 11 |
| 2 | Ba 1 | 0.0046 0.0138 −0.0138 | 0.26 | 1.443 | 11 |

## The run that the report quotes

```
DAV:   5    -0.410325922300E+03   -0.41389E-03   -0.88864E-04  4456   0.903E-02    0.639E-02
DAV:   6    -0.410326137310E+03   -0.21501E-03   -0.22236E-04  5280   0.632E-02    0.281E-02
DAV:   7    -0.410326149608E+03   -0.12298E-04   -0.36080E-05  4366   0.198E-02    0.140E-02
DAV:   8    -0.410326150608E+03   -0.10006E-05   -0.78137E-06  4320   0.121E-02    0.330E-03
DAV:   9    -0.410326147435E+03    0.31732E-05   -0.13208E-06  3108   0.560E-03    0.144E-03
DAV:  10    -0.410326148228E+03   -0.79327E-06   -0.27440E-07  2716   0.480E-03    0.657E-04
DAV:  11    -0.410326148447E+03   -0.21889E-06   -0.12421E-07  2694   0.400E-03
   1 F= -.41032615E+03 E0= -.41028565E+03  d E =-.809965E-01
```

```
  FREE ENERGIE OF THE ION-ELECTRON SYSTEM (eV)
  ---------------------------------------------------
  free  energy   TOTEN  =      -410.32614845 eV

  energy  without entropy=     -410.24515193  energy(sigma->0) =     -410.28565019
 POSITION                                       TOTAL-FORCE (eV/Angst)
 -----------------------------------------------------------------------------------
     -0.00459     -0.01376      0.01376         0.006854      0.019912     -0.019925
    -10.05507     -5.02754     -0.00000        -0.001288      0.001825      0.000098
    -12.56884     -2.51377      2.51377        -0.000158     -0.000802     -0.000431
    -12.56884     -2.51377     -2.51377         0.004052     -0.003537      0.003693
     -7.54130     -7.54130      2.51377        -0.000391     -0.001217      0.000853
     -7.54130      2.51377     -2.51377        -0.000209     -0.000726      0.001034
     -5.02754     -0.00000      0.00000        -0.000031     -0.001189      0.000368
     -2.51377     -2.51377      2.51377        -0.005421     -0.004921      0.004549
    -15.08261     -5.02754      0.00000        -0.005166     -0.003718      0.004227
     -7.54130     -2.51377     -2.51377        -0.000379     -0.001880      0.000924
    -10.05507      0.00000     -0.00000        -0.000360     -0.001254      0.000852
    -12.56884     -7.54130      2.51377        -0.000018     -0.001387      0.000152
     -5.02754     -5.02754      0.00000        -0.000223      0.000313     -0.000346
     -7.54130     -2.51377      2.51377        -0.001170      0.000741      0.000268
     -5.02754     -5.02754      5.02754         0.003908     -0.002159      0.003683
 -----------------------------------------------------------------------------------
    total drift:                                0.000089      0.000132     -0.000176
```

## Frequencies at the wave vectors that the supercell holds, in THz

(−0.267, −0.133, −0.067): 1.12 1.45 2.09

(−0.400, −0.200, 0.400): 1.18 1.67 2.08

(−0.333, 0.333, −0.333): 1.68 1.85 1.85

Further known sources of error: the form of the fit or interpolation.
